# Phonons of CaO in DFT: K16CaPb11Br32O4

Calculated with VASP (r²SCAN+rVV10) and phonopy.

## The displacements

| Run | Atom | Displacement (Å) | Energy above the undisplaced cell (meV) | Restoring force over displacement (eV/Å²) | Electronic steps |
| --- | --- | --- | --- | --- | --- |
| 1 | O 1 | 0.0000 0.0141 0.0141 | 1.48 | 7.439 | 13 |
| 2 | Ca 28 | 0.0000 0.0141 0.0141 | 1.85 | 9.278 | 13 |
| 3 | O 1 | 0.0000 −0.0141 −0.0141 | 1.48 | 7.445 | 13 |
| 4 | Ca 28 | 0.0000 −0.0141 −0.0141 | 1.86 | 9.247 | 9 |

## The run that the report quotes

```
DAV:   7    -0.648111030495E+03   -0.24578E-04   -0.85171E-04   848   0.121E-01    0.378E-01
DAV:   8    -0.648111033852E+03   -0.33574E-05   -0.36292E-05   728   0.229E-02    0.335E-01
DAV:   9    -0.648111022039E+03    0.11813E-04   -0.37394E-05   816   0.238E-02    0.136E-01
DAV:  10    -0.648111040488E+03   -0.18450E-04   -0.69143E-05   848   0.291E-02    0.214E-01
DAV:  11    -0.648111043192E+03   -0.27036E-05   -0.41825E-06   472   0.138E-02    0.140E-01
DAV:  12    -0.648111045105E+03   -0.19131E-05   -0.23417E-05   680   0.155E-02    0.610E-02
DAV:  13    -0.648111046493E+03   -0.13880E-05   -0.14314E-06   424   0.822E-03
   1 F= -.64811105E+03 E0= -.64811105E+03  d E =-.180531E-37
```

```
  FREE ENERGIE OF THE ION-ELECTRON SYSTEM (eV)
  ---------------------------------------------------
  free  energy   TOTEN  =      -648.11104649 eV

  energy  without entropy=     -648.11104649  energy(sigma->0) =     -648.11104649
 POSITION                                       TOTAL-FORCE (eV/Angst)
 -----------------------------------------------------------------------------------
      0.00000      0.00000      0.00000        -0.007299     -0.004810     -0.004810
      0.00000      2.38845      2.38845        -0.000055      0.014535      0.014535
      0.00000      4.77691      4.77691         0.007715     -0.004749     -0.004749
      2.38845      0.00000      2.38845         0.000000      0.010395      0.014586
      2.38845      2.38845      4.77691         0.000000      0.014337      0.013414
      2.38845      4.77691      7.16536         0.000000     -0.007995     -0.008038
      4.77691      0.00000      4.77691         0.000124      0.002746      0.002744
      4.77691      2.38845      7.16536        -0.004768      0.000136     -0.003380
      4.77691      4.77691      9.55382         0.004813     -0.003236      0.000177
      2.38845      2.38845      0.00000         0.000000      0.014586      0.010395
      2.38845      4.77691      2.38845         0.000000      0.013414      0.014337
      2.38845      7.16536      4.77691         0.000000     -0.008038     -0.007995
      4.77691      2.38845      2.38845         0.000055      0.014535      0.014535
      4.77691      4.77691      4.77691        -0.007715     -0.004749     -0.004749
      4.77691      7.16536      7.16536         0.007299     -0.004810     -0.004810
      7.16536      2.38845      4.77691        -0.004813      0.000177     -0.003236
      7.16536      4.77691      7.16536        -0.000124      0.002744      0.002746
      7.16536      7.16536      9.55382         0.004768     -0.003380      0.000136
      4.77691      4.77691      0.00000         0.000124      0.002744      0.002746
      4.77691      7.16536      2.38845        -0.004768     -0.003380      0.000136
      4.77691      9.55382      4.77691         0.004813      0.000177     -0.003236
      7.16536      4.77691      2.38845        -0.004813     -0.003236      0.000177
      7.16536      7.16536      4.77691        -0.000124      0.002746      0.002744
      7.16536      9.55382      7.16536         0.004768      0.000136     -0.003380
      9.55382      4.77691      4.77691         0.000000      0.001353      0.001353
      9.55382      7.16536      7.16536         0.000000      0.001447      0.001447
      9.55382      9.55382      9.55382         0.000000     -0.004266     -0.004266
      2.38845      2.40260      2.40260         0.000000     -0.131210     -0.131210
      2.38845      4.77691      4.77691         0.000000      0.031359      0.031359
      2.38845      7.16536      7.16536         0.000000      0.030203      0.030203
      4.77691      2.38845      4.77691         0.021244     -0.006164      0.009573
      4.77691      4.77691      7.16536        -0.000114      0.003178      0.003432
      4.77691      7.16536      9.55382        -0.021454      0.009356     -0.005882
      7.16536      2.38845      7.16536         0.021454     -0.005882      0.009356
      7.16536      4.77691      9.55382        -0.021244      0.009573     -0.006164
      7.16536      7.16536     11.94227         0.000114      0.003432      0.003178
      4.77691      4.77691      2.38845         0.021244      0.009573     -0.006164
      4.77691      7.16536      4.77691        -0.000114      0.003432      0.003178
      4.77691      9.55382      7.16536        -0.021454     -0.005882      0.009356
      7.16536      4.77691      4.77691         0.003508     -0.000394     -0.000394
      7.16536      7.16536      7.16536        -0.003958     -0.000448     -0.000448
      7.16536      9.55382      9.55382        -0.000447      0.000912      0.000912
      9.55382      4.77691      7.16536         0.000000     -0.012228     -0.011754
      9.55382      7.16536      9.55382         0.000000      0.010564      0.000917
      9.55382      9.55382     11.94227        -0.000000      0.000808      0.010653
      7.16536      7.16536      2.38845         0.021454      0.009356     -0.005882
      7.16536      9.55382      4.77691        -0.021244     -0.006164      0.009573
      7.16536     11.94227      7.16536         0.000114      0.003178      0.003432
      9.55382      7.16536      4.77691         0.000000     -0.011754     -0.012228
      9.55382      9.55382      7.16536         0.000000      0.000917      0.010564
      9.55382     11.94227      9.55382         0.000000      0.010653      0.000808
     11.94227      7.16536      7.16536         0.003958     -0.000448     -0.000448
     11.94227      9.55382      9.55382         0.000447      0.000912      0.000912
     11.94227     11.94227     11.94227        -0.003508     -0.000394     -0.000394
 -----------------------------------------------------------------------------------
    total drift:                                0.000000      0.004123      0.004123
```

## Frequencies at the wave vectors that the supercell holds, in THz

(0.000, 0.000, −0.333): 4.87 4.87 9.10 9.41 9.41 15.86

(0.000, −0.333, −0.333): 5.28 5.28 8.50 9.15 9.15 13.64

(0.333, −0.333, −0.333): 6.02 8.22 9.06 9.56 10.87 12.51

Further known sources of error: the mesh of k-points or wave vectors.
